# Searches of neighbouring compositions: KV12Ag2Au9O36

DFT here is VASP in r²SCAN+rVV10. “The potential” is a learned interatomic potential.

The lowest of them:
P1; a 9.718, b 9.801, c 11.234, α 65.5, β 65.7, γ 66.9
K 0.932 0.723 0.137
K 0.754 0.582 0.855
V 0.511 0.678 0.388
V 0.595 0.426 0.251
V 0.484 0.323 0.604
V 0.062 0.906 0.745
V 0.843 0.339 0.390
V 0.928 0.091 0.251
V 0.819 0.991 0.599
V 0.413 0.586 0.732
V 0.177 0.009 0.393
V 0.252 0.752 0.257
V 0.156 0.654 0.604
V 0.747 0.253 0.731
Ag 0.533 0.065 0.298
Ag 0.454 0.956 0.693
Au 0.308 0.185 0.502
Au 0.417 0.406 0.051
Au 0.680 0.822 0.490
Au 0.180 0.328 0.996
Au 0.749 0.087 0.042
Au 0.238 0.932 0.949
Au 0.000 0.499 0.495
Au 0.491 0.012 0.996
O 0.239 0.735 0.696
O 0.444 0.309 0.471
O 0.615 0.783 0.257
O 0.827 0.330 0.777
O 0.427 0.606 0.294
O 0.845 0.019 0.190
O 0.638 0.473 0.396
O 0.546 0.693 0.525
O 0.363 0.530 0.591
O 0.346 0.871 0.089
O 0.961 0.800 0.879
O 0.057 0.548 0.737
O 0.573 0.402 0.694
O 0.803 0.958 0.463
O 0.951 0.434 0.255
O 0.147 0.977 0.805
O 0.757 0.255 0.302
O 0.177 0.671 0.211
O 0.969 0.134 0.403
O 0.870 0.368 0.523
O 0.690 0.194 0.584
O 0.696 0.527 0.112
O 0.322 0.471 0.899
O 0.383 0.220 0.739
O 0.897 0.073 0.693
O 0.129 0.631 0.468
O 0.283 0.110 0.260
O 0.493 0.670 0.775
O 0.095 0.926 0.301
O 0.503 0.350 0.201
O 0.307 0.806 0.407
O 0.192 0.044 0.528
O 0.024 0.859 0.596
O 0.032 0.197 0.111
O 0.643 0.145 0.901
O 0.709 0.891 0.731
K has 5 O at 2.55–2.93 Å; V has 4 to 6 O at 1.60–2.18 Å (uncounted ones from 2.21); Ag has 4 O at 2.48–2.74 Å; Au has 2 O at 1.97–2.02 Å.

The lowest states of the two searches for KV5AgAu5O16, in the potential:
group  atoms  Å³/atom  meV/atom
P1        28    14.53       0.0
P1        28    14.75       2.5
P1        56    14.76       3.5
P1        56    15.42       3.9
P1        56    15.20       4.1
P1        56    14.85       4.4
P1        56    13.93       7.1
P1        56    13.96       7.4
P1        56    14.06       7.5
P1        56    13.82       7.6
P1        56    13.91       7.7
P1        56    13.82       8.1

The lowest of them:
P1; a 6.304, b 7.004, c 9.460, α 86.4, β 78.7, γ 83.8
K 0.412 0.868 0.406
V 0.797 0.544 0.486
V 0.794 0.074 0.006
V 0.994 0.743 0.773
V 0.054 0.322 0.695
V 0.540 0.406 0.222
Ag 0.034 0.607 0.151
Au 0.361 0.416 0.935
Au 0.879 0.027 0.471
Au 0.146 0.187 0.219
Au 0.301 0.901 0.995
Au 0.524 0.036 0.713
O 0.731 0.832 0.783
O 0.617 0.342 0.035
O 0.309 0.231 0.641
O 0.556 0.578 0.578
O 0.155 0.874 0.665
O 0.399 0.226 0.312
O 0.902 0.185 0.827
O 0.574 0.955 0.059
O 0.975 0.570 0.624
O 0.756 0.446 0.307
O 0.006 0.849 0.959
O 0.882 0.111 0.156
O 0.110 0.494 0.836
O 0.374 0.605 0.233
O 0.920 0.284 0.539
O 0.859 0.764 0.403
K has 5 O at 2.60–2.83 Å; V has 4 or 5 O at 1.60–2.08 Å, not counting any longer bonds; Ag has 4 O at 2.39–2.67 Å; Au has 2 O at 2.00–2.03 Å.

The lowest states of the two searches for KV5Ag2Au4O16, in the potential:
group  atoms  Å³/atom  meV/atom
P1        28    15.45       0.0
P1        56    15.45       6.0
P1        56    15.47       6.4
P1        56    15.57       6.9
P1        56    15.52       7.2
P1        56    15.54       7.4
P1        56    15.47       7.4
P1        56    15.45       7.8
P1        56    15.36       8.3
P1        56    15.38       8.5
P1        56    15.55       8.6
P1        28    15.35       9.6

The lowest of them:
P1; a 6.413, b 7.600, c 9.954, α 108.2, β 92.0, γ 108.3
K 0.551 0.623 0.301
V 0.118 0.568 0.966
V 0.614 0.133 0.607
V 0.802 0.773 0.026
V 0.661 0.619 0.646
V 0.986 0.288 0.174
Ag 0.432 0.107 0.187
Ag 0.020 0.084 0.812
Au 0.175 0.882 0.333
Au 0.127 0.666 0.568
Au 0.032 0.220 0.466
Au 0.355 0.954 0.873
O 0.188 0.827 0.001
O 0.176 0.301 0.308
O 0.836 0.519 0.941
O 0.539 0.712 0.036
O 0.766 0.340 0.232
O 0.604 0.364 0.612
O 0.465 0.958 0.449
O 0.901 0.805 0.198
O 0.426 0.647 0.595
O 0.181 0.439 0.822
O 0.878 0.125 0.614
O 0.520 0.089 0.752
O 0.834 0.689 0.531
O 0.899 0.052 0.050
O 0.777 0.760 0.818
O 0.153 0.465 0.106
K has 8 O at 2.66–3.02 Å; V has 4 or 5 O at 1.61–2.04 Å, not counting any longer bonds; Ag has 3 or 4 O at 2.23–2.62 Å; Au has 2 O at 1.95–2.01 Å; V–V contacts of 2.90 Å.

The lowest states of the two searches for KV5AgAu3O15, in the potential:
group  atoms  Å³/atom  meV/atom
P1        50    16.30       0.0
P1        50    16.19       0.0
P1        50    16.76       0.4
P1        50    16.44       0.4
P1        50    16.38       0.7
P1        50    15.58       2.4
P1        50    16.13       3.0
P1        50    13.25       3.2
P1        50    16.21       3.4
P1        50    15.89       3.9
P1        50    16.02       4.1
P1        50    13.26       4.2

The lowest of them:
P1; a 8.719, b 9.135, c 12.378, α 69.0, β 83.5, γ 62.5
K 0.533 0.627 0.151
K 0.580 0.382 0.967
V 0.164 0.041 0.449
V 0.830 0.865 0.151
V 0.143 0.829 0.260
V 0.850 0.687 0.931
V 0.150 0.618 0.072
V 0.879 0.498 0.728
V 0.195 0.464 0.838
V 0.867 0.299 0.535
V 0.185 0.238 0.648
V 0.831 0.112 0.328
Ag 0.958 0.036 0.858
Ag 0.457 0.592 0.609
Au 0.662 0.685 0.356
Au 0.359 0.431 0.471
Au 0.587 0.055 0.726
Au 0.342 0.241 0.258
Au 0.681 0.872 0.537
Au 0.286 0.099 0.031
O 0.680 0.665 0.665
O 0.118 0.211 0.519
O 0.637 0.875 0.205
O 0.895 0.696 0.075
O 0.351 0.032 0.387
O 0.218 0.863 0.560
O 0.666 0.485 0.492
O 0.085 0.981 0.341
O 0.700 0.624 0.961
O 0.941 0.608 0.803
O 0.224 0.923 0.145
O 0.319 0.649 0.340
O 0.743 0.284 0.213
O 0.075 0.704 0.197
O 0.840 0.347 0.827
O 0.946 0.411 0.605
O 0.195 0.768 0.981
O 0.349 0.447 0.133
O 0.790 0.039 0.038
O 0.100 0.529 0.971
O 0.839 0.164 0.651
O 0.908 0.197 0.422
O 0.300 0.576 0.775
O 0.359 0.267 0.920
O 0.772 0.905 0.853
O 0.142 0.394 0.728
O 0.668 0.084 0.407
O 0.894 0.926 0.266
O 0.393 0.211 0.602
O 0.199 0.065 0.751
K has 6 or 7 O at 2.62–3.16 Å; V has 5 O at 1.60–2.04 Å, not counting any longer bonds; Ag has 4 or 6 O at 2.27–2.55 Å; Au has 2 O at 1.96–2.01 Å.

The lowest states of the two searches for K2V5AgAu4O16, in the potential:
group  atoms  Å³/atom  meV/atom
P1        56    17.37       0.0
P1        56    17.05       1.3
P1        56    16.95       1.3
P1        28    15.37       1.5
P1        28    16.46       1.6
P1        56    16.99       1.8
P1        28    16.82       2.0
P1        56    17.22       2.0
P1        28    15.86       2.1
P1        56    16.70       2.2
P1        28    16.25       2.3
P1        28    16.41       2.4

The lowest of them:
P1; a 8.852, b 10.126, c 11.683, α 69.6, β 84.0, γ 83.4
K 0.467 0.818 0.737
K 0.493 0.629 0.171
K 0.968 0.318 0.237
K 0.993 0.130 0.671
V 0.792 0.593 0.966
V 0.534 0.034 0.968
V 0.820 0.945 0.460
V 0.645 0.242 0.455
V 0.797 0.248 0.963
V 0.292 0.093 0.466
V 0.033 0.535 0.468
V 0.319 0.444 0.960
V 0.144 0.742 0.955
V 0.297 0.748 0.463
Ag 0.066 0.885 0.194
Ag 0.565 0.385 0.695
Au 0.828 0.513 0.723
Au 0.228 0.394 0.703
Au 0.650 0.622 0.475
Au 0.963 0.778 0.730
Au 0.328 0.013 0.223
Au 0.729 0.893 0.203
Au 0.151 0.121 0.975
Au 0.463 0.278 0.230
O 0.777 0.528 0.114
O 0.165 0.904 0.868
O 0.860 0.900 0.328
O 0.803 0.200 0.109
O 0.803 0.442 0.906
O 0.140 0.689 0.417
O 0.805 0.136 0.417
O 0.647 0.229 0.600
O 0.657 0.894 0.531
O 0.622 0.883 0.065
O 0.962 0.694 0.915
O 0.854 0.577 0.542
O 0.500 0.002 0.848
O 0.635 0.690 0.924
O 0.953 0.176 0.900
O 0.969 0.878 0.553
O 0.278 0.029 0.614
O 0.665 0.404 0.368
O 0.360 0.400 0.828
O 0.302 0.700 0.609
O 0.303 0.942 0.406
O 0.641 0.188 0.917
O 0.304 0.635 0.917
O 0.147 0.729 0.100
O 0.157 0.393 0.030
O 0.121 0.384 0.565
O 0.463 0.194 0.415
O 0.355 0.075 0.042
O 0.998 0.503 0.348
O 0.136 0.191 0.424
O 0.452 0.676 0.400
O 0.469 0.377 0.052
K has 6 or 7 O at 2.63–3.22 Å; V has 4 O at 1.60–1.88 Å; Ag has 2 O at 2.24–2.30 Å; Au has 2 O at 1.97–2.02 Å.

The lowest states of the two searches for KV3AgAu3O10, in the potential:
group  atoms  Å³/atom  meV/atom
P1        36    13.71       0.0
P1        18    13.72       0.9
P1        36    13.72       1.2
P1        18    13.86       2.4
P1        18    13.83       2.8
P1        36    13.88       5.3
P1        18    16.20      13.8
P1        18    15.53      15.0
P1        18    15.93      15.8
P1        18    16.01      16.0
P1        18    16.85      17.4
P1        18    16.23      17.6

The lowest of them:
P1; a 4.992, b 8.475, c 12.499, α 107.9, β 98.9, γ 93.8
K 0.364 0.925 0.793
K 0.357 0.920 0.262
V 0.323 0.426 0.776
V 0.778 0.194 0.722
V 0.832 0.621 0.754
V 0.355 0.425 0.273
V 0.801 0.192 0.220
V 0.876 0.627 0.270
Ag 0.447 0.772 0.515
Ag 0.800 0.794 0.029
Au 0.558 0.331 0.000
Au 0.081 0.501 0.511
Au 0.021 0.153 0.985
Au 0.552 0.324 0.498
Au 0.092 0.506 0.014
Au 0.017 0.149 0.485
O 0.991 0.772 0.873
O 0.120 0.553 0.681
O 0.574 0.044 0.623
O 0.528 0.606 0.848
O 0.500 0.276 0.827
O 0.677 0.718 0.672
O 0.603 0.384 0.673
O 0.910 0.095 0.816
O 0.025 0.441 0.840
O 0.074 0.220 0.656
O 0.064 0.776 0.380
O 0.155 0.552 0.184
O 0.608 0.038 0.118
O 0.575 0.603 0.352
O 0.518 0.270 0.325
O 0.732 0.724 0.184
O 0.628 0.380 0.172
O 0.929 0.094 0.316
O 0.052 0.441 0.339
O 0.100 0.216 0.156
K has 7 or 8 O at 2.68–3.11 Å; V has 4 to 6 O at 1.63–2.11 Å (uncounted ones from 2.19); Ag has 4 O at 2.26–2.46 Å; Au has 2 O at 1.99–2.06 Å.
